# The study of a defect for S81: NaB4SbF16

Its self-consistent runs, the preliminary ones and those for corrections included. Energies and band edges depend on the cutoff and k-points, and different programs and functionals share no zero. A gap that is reported also takes in k-points off these meshes
| Program | Functional | Cutoff (eV) | Cell | Å³/atom | k-points | Energy (eV) | Band edges on its mesh (eV) | Pressure (GPa) | Largest force (eV/Å) |
| --- | --- | --- | --- | --- | --- | --- | --- | --- | --- |
| Our DFT code | r2scan+rvv10 | 500 | Na2Sb2B8F32 | 12.118 | 14 | −43160.16905 | −0.2773 6.1974 | −0.121 | 0.1552 |
| Our DFT code | r2scan+rvv10 | 500 | Na2Sb2B8F32 | 12.129 | 14 | −43160.17707 | −0.2670 6.1791 | 0.001 | 0.0010 |
| Our DFT code | r2scan+rvv10 | 500 | Na2Sb2B8F32 | 12.129 | 42 | −43160.17708 | −0.2615 6.1791 | 0.001 | 0.0010 |
| Our DFT code | r2scan (the frozen core as stored) | 500 | Na2Sb2B8F32 | 12.129 | 14 | −43177.26820 | −0.2703 6.1997 | 0.745 | 0.0545 |
| Our DFT code | r2scan (the frozen core as stored) | 500 | Na2Sb2B8F32 | 12.129 | 42 | −43177.26821 | −0.2651 6.1997 | 0.745 | 0.0545 |
| Our DFT code | r2scan (the frozen core as stored) | 500 | Na2Sb2B8F32 | 12.129 | 42 | −43177.26821 | −0.2651 6.1997 |  |  |
| Our DFT code | hse06 (the frozen core as stored) | 500 | Na2Sb2B8F32 | 12.129 | 7 | −43093.45365 | −0.9901 6.4687 |  |  |
| Our DFT code | r2scan (the frozen core as stored) | 500 | Na2Sb2B8F32 | 12.129 | 26 | −43177.26822 | −0.2651 6.1997 | 0.745 | 0.0545 |
| VASP | r2scan | 420 | Na2Sb2B8F32 | 12.129 | 26 | −345.48484 |  | −4.827 | 0.2227 |
| VASP | r2scan+rvv10 | 420 | Na2Sb2B8F32 | 12.129 | 26 | −335.95067 |  | −5.585 | 0.2669 |
| Our DFT code | r2scan | 500 | Na2Sb2B8F32 | 12.129 | 14 | −43177.25870 | −0.2678 6.2011 | 0.785 | 0.0429 |
| Our DFT code | r2scan | 500 | Na2Sb2B8F32 | 12.129 | 42 | −43177.25871 | −0.2626 6.2011 | 0.785 | 0.0429 |
| Our DFT code | r2scan | 500 | Na2Sb2B8F32 | 12.129 | 14 | −43177.25870 | −0.2678 6.2011 |  |  |
| VASP | r2scan+rvv10 | 420 | B12 | 7.224 | 32 | −87.84934 |  | 0.041 | 0.0627 |
| VASP | r2scan+rvv10 | 420 | Na1 | 37.656 | 56 | −3.27982 |  | −0.263 | 0.0000 |
| VASP | r2scan+rvv10 | 420 | Sb2 | 31.584 | 111 | −51.07742 |  | −0.519 | 0.0882 |
| Our DFT code | r2scan+rvv10 (spin) | 500 | B8F24 | 14.537 | 11 | −20702.84743 | −4.1753 4.9709 | −0.737 | 0.0758 |
| Our DFT code | r2scan+rvv10 | 500 | B8F24 | 12.487 | 8 | −20703.10323 | −3.0385 6.3079 | 0.001 | 0.0137 |
| Our DFT code | r2scan+rvv10 | 500 | B8F24 | 12.487 | 10 | −20703.10320 | −3.0373 6.3079 | 0.002 | 0.0139 |
| Our DFT code | r2scan+rvv10 | 500 | B8F24 | 12.487 | 40 | −20703.10318 | −3.0373 6.3079 | 0.002 | 0.0139 |
| Our DFT code | r2scan+rvv10 (spin) | 500 | Sb2F6 | 16.070 | 24 | −17853.17907 | 3.0926 8.0846 | −1.440 | 0.2829 |
| Our DFT code | r2scan+rvv10 | 500 | Sb2F6 | 15.528 | 15 | −17853.19379 | 3.5168 8.5791 | −0.003 | 0.0251 |
| Our DFT code | r2scan+rvv10 | 500 | Sb2F6 | 15.530 | 15 | −17853.19415 | 3.5101 8.5725 | −0.014 | 0.0068 |
| Our DFT code | r2scan+rvv10 | 500 | Sb2F6 | 15.530 | 64 | −17853.19417 | 3.5101 8.5725 | −0.014 | 0.0069 |
| Our DFT code | r2scan+rvv10 (spin) | 500 | Na2B2F8 | 11.601 | 18 | −9779.39200 | −1.1357 7.8774 | −0.752 | 0.0457 |
| Our DFT code | r2scan+rvv10 | 500 | Na2B2F8 | 11.288 | 15 | −9779.40371 | −0.9078 8.2358 | 0.010 | 0.0146 |
| Our DFT code | r2scan+rvv10 | 500 | Na2B2F8 | 11.288 | 55 | −9779.40371 | −0.9078 8.2358 | 0.010 | 0.0146 |
| Our DFT code | r2scan+rvv10 (spin) | 500 | Na1Sb1F6 | 14.838 | 18 | −12846.16954 | −1.0498 5.0953 | −1.495 | 0.1650 |
| Our DFT code | r2scan+rvv10 | 500 | Na1Sb1F6 | 14.040 | 14 | −12846.18825 | −0.5137 5.7124 | −0.091 | 0.0096 |
| Our DFT code | r2scan+rvv10 | 500 | Na1Sb1F6 | 14.040 | 74 | −12846.18821 | −0.5137 5.7124 | −0.091 | 0.0095 |
| Our DFT code | r2scan+rvv10 (spin) | 500 | Sb8F28 | 15.848 | 9 | −74648.86440 | 2.0250 6.7176 | −1.835 | 0.2487 |
| Our DFT code | r2scan+rvv10 | 500 | Sb8F28 | 14.788 | 8 | −74649.06431 | 2.9752 7.4935 | −0.008 | 0.0164 |
| Our DFT code | r2scan+rvv10 | 500 | Sb8F28 | 14.783 | 8 | −74649.06540 | 2.9847 7.5047 | −0.003 | 0.0017 |
| Our DFT code | r2scan+rvv10 | 500 | Sb8F28 | 14.783 | 26 | −74649.06559 | 3.0256 7.5047 | −0.003 | 0.0018 |

Its other runs
| Program | Run | Functional | Cutoff or basis | Atoms | k-mesh | Charge | Energy (eV) | Levels round the gap (eV) |
| --- | --- | --- | --- | --- | --- | --- | --- | --- |
| VASP | supercell | pbesol | 420 eV | 88 | one point |  | −504.71472 | −2.054 −2.049 3.604 3.632 |
| VASP | supercell | pbesol | 420 eV | 87 | one point | +1 | −500.03425 | −2.012 −1.977 2.735 3.375 |
| VASP | supercell | pbesol | 420 eV | 87 | one point | +1 | −499.73405 | −1.981 −1.970 3.535 3.569 |
| VASP | supercell | pbesol | 420 eV | 87 | one point | +1 | −499.91389 | −2.011 −1.992 3.439 3.709 |
| VASP | supercell | pbesol | 420 eV | 87 | one point | -1 | −496.12651 | −1.983 2.688 3.382 3.477 |
| VASP | supercell | pbesol | 420 eV | 87 | one point |  | −498.50952 | −2.071 0.971 3.358 3.597; −2.144 −2.071 2.248 3.594 |
| VASP | supercell | pbesol | 420 eV | 87 | one point |  | −498.51161 | −2.139 0.898 3.393 3.567; −2.188 −2.138 2.188 3.565 |
| VASP | supercell | pbesol | 420 eV | 87 | one point |  | −498.50617 | −2.066 0.999 3.336 3.598; −2.131 −2.066 2.275 3.596 |
| VASP | supercell | r2scan+rvv10 | 420 eV | 88 | one point |  | −671.99579 | −2.622 −2.620 3.855 3.896 |
| VASP | supercell | r2scan+rvv10 | 420 eV | 87 | one point | +1 | −665.75573 | −2.506 −2.479 2.816 3.578 |
| VASP | supercell | r2scan+rvv10 | 420 eV | 87 | one point | -1 | −662.50309 | −2.564 2.391 3.675 3.778 |
| VASP | supercell | r2scan+rvv10 | 420 eV | 87 | one point |  | −664.72984 | −2.655 0.262 3.531 3.834; −2.728 −2.654 2.211 3.831 |
| VASP | supercell | pbesol | 420 eV | 88 | one point |  | −504.71012 | −2.066 −2.039 3.595 3.626 |
| VASP | supercell | r2scan+rvv10 | 420 eV | 87 | one point | +1 | −663.97979 | −2.469 −2.274 −1.511 1.480 |
